# Inelastic neutron scattering: KLuBr4, polymorph S6

The nominal charges in KLuBr4 are K +1, Lu +3 and Br -1.

Inelastic neutron scattering of polymorph S6: peaks of a powder's coherent one-phonon spectrum at 20 K, from the learned potential's phonons, averaged over Q from 2 to 10 1/Å
A peak is a bin, 0.34 meV wide, that stands over three combined standard errors above the dip between it and any higher one. The search starts after the first bin that lies wholly above 0.1 THz, and at most the ten highest are listed.
| Energy (meV) | THz | S (fm² per meV and atom) | Standard error of S over ten batches of directions |
| --- | --- | --- | --- |
| 2.5 | 0.61 | 0.6437 | ±0.0318 |
| 3.5 | 0.86 | 0.5176 | ±0.0142 |
| 5.6 | 1.35 | 0.4058 | ±0.0130 |
| 6.6 | 1.59 | 0.4744 | ±0.0115 |
| 7.6 | 1.84 | 0.2969 | ±0.0057 |
| 11.0 | 2.65 | 0.2676 | ±0.0081 |
| 12.0 | 2.90 | 0.1650 | ±0.0047 |
| 14.0 | 3.39 | 0.1292 | ±0.0027 |
| 16.0 | 3.87 | 0.2318 | ±0.0054 |
| 16.7 | 4.04 | 0.1976 | ±0.0044 |

Limits and warnings
The bars cover the sampling alone. Incoherent scattering, absorption, scattering by several phonons and the modes' widths are left out, as is which Q and E an instrument can reach.
With the force constants interpolated between the supercell's own wave vectors, S6 has imaginary modes down to 0.20i THz, which are left out of any sum that meets them. At q = (0, 2/5, −1/5) in the conventional cell's reciprocal axes, interpolation gives 0.20i THz, and a supercell that holds that wave vector gives 0.35 THz. So that mode is an artefact of the interpolation.
In S6 43% of the rms force at 600 K isn't harmonic, so its values at that temperature and above are rough.
For K in S6 45% of the rms force isn't harmonic at 300 K, so that element's motion is rough from there.
No separate long-range electric term is added to the phonons, so the splitting of longitudinal from transverse optical modes is missing at Γ and rough near it.

Wall time and hardware
The phonons, the pair distributions and the neutron spectra together, in the learned potential, for S6 (24 atoms in the cell): 12 s on one H100 and 20 CPU cores, both shared with up to five other calculations.
